# Thermodynamic integration for S2: Rb9Ca5Sn4H27

Its self-consistent runs, the preliminary ones and those for corrections included. Energies and band edges depend on the cutoff and k-points, and different programs and functionals share no zero
| Program | Functional | Cutoff (eV) | Cell | Å³/atom | k-points | Energy (eV) | Pressure (GPa) | Largest force (eV/Å) |
| --- | --- | --- | --- | --- | --- | --- | --- | --- |
| VASP | r2scan+rvv10 | 600 | Rb9Ca5Sn4H27 | 19.382 | 7 | −404.64416 | −0.049 | 0.0280 |
| VASP | r2scan+rvv10 | 600 | Rb18Ca10Sn8H54 | 19.833 | 3 | −806.45072 | 0.051 | 1.6548 |
| VASP | r2scan+rvv10 | 600 | Rb18Ca10Sn8H54 | 20.279 | 3 | −802.31307 | 0.140 | 2.0075 |
| VASP | r2scan+rvv10 | 600 | Rb18Ca10Sn8H54 | 29.137 | 3 | −778.92711 | −0.172 | 3.7891 |
| VASP | r2scan+rvv10 | 600 | Rb18Ca10Sn8H54 | 23.596 | 3 | −791.40781 | −0.252 | 2.7890 |
| VASP | r2scan+rvv10 | 600 | Rb18Ca10Sn8H54 | 21.321 | 3 | −799.50137 | −0.443 | 3.5032 |
| VASP | r2scan+rvv10 | 600 | Rb18Ca10Sn8H54 | 29.013 | 3 | −780.58875 | −0.842 | 4.6310 |
| VASP | r2scan+rvv10 | 600 | Rb18Ca10Sn8H54 | 25.797 | 3 | −787.54698 | −0.585 | 2.1123 |
| VASP | r2scan+rvv10 | 600 | Rb18Ca10Sn8H54 | 20.925 | 3 | −803.84429 | −0.567 | 1.3556 |
| VASP | r2scan+rvv10 | 600 | Rb18Ca10Sn8H54 | 25.335 | 3 | −780.62274 | −0.576 | 3.2682 |
| VASP | r2scan+rvv10 | 600 | Rb18Ca10Sn8H54 | 38.567 | 3 | −769.04607 | −0.992 | 3.3018 |
| VASP | r2scan+rvv10 | 600 | Rb18Ca10Sn8H54 | 27.848 | 3 | −776.24149 | −0.700 | 3.7958 |
| VASP | r2scan+rvv10 | 600 | Rb18Ca10Sn8H54 | 22.606 | 3 | −796.33599 | −0.539 | 3.0257 |
| VASP | r2scan+rvv10 | 600 | Rb18Ca10Sn8H54 | 19.862 | 3 | −805.17509 | −0.030 | 1.3395 |
